# Thermal conductivity of the lattice: PoGeO3, polymorph S9

The DFT runs are in VASP (r²SCAN+rVV10).

The nominal charges in PoGeO3 are Po +2, Ge +4 and O -2.

Thermal conductivity of the lattice of polymorph S9, from three-phonon and isotope scattering in PET-MAD (phono3py, relaxation times, with the terms between branches)
| T (K) | Mean over directions (W/(m K)) | Share from coherence between branches |
| --- | --- | --- |
| 100 | 0.567 | 31% |
| 200 | 0.506 | 60% |
| 300 | 0.512 | 73% |
| 600 | 0.546 | 86% |
| 900 | 0.570 | 91% |

At 300 K, in W/(m K)
| Mean | Error bar | Along a | Along b | Along c | Mean with 30 nm grains |
| --- | --- | --- | --- | --- | --- |
| 0.51 | ±0.07 | 0.591 | 0.452 | 0.499 | 0.496 |

Sources of the error bar of S9, added in quadrature
| Source | Arithmetic | Change (W/(m K)) |
| --- | --- | --- |
| Mesh, carried on to an endless one | (0.512 − 0.475)/(∛(96/24) − 1) | 0.063 |
| Range of the constants | 0.515 − 0.475 | 0.040 |
| The potential against DFT, in the particle part | 0.140 × (0.95²/0.97^3.5 − 1) | 0.001 |
| The potential against DFT, in the coherence | 0.372 × (1/√0.97 − 1) | 0.006 |

Diffusivity κ/C and effusivity √(κC) of S9, from the mean conductivity and the harmonic heat capacity
| T (K) | κ (W/(m K)) | C (MJ/(m³ K)) | Diffusivity (mm²/s) | Effusivity (W √s/(m² K)) |
| --- | --- | --- | --- | --- |
| 100 | 0.567 | 1.05 | 0.541 | 770 |
| 300 | 0.512 | 1.92 | 0.266 | 990 |
| 600 | 0.546 | 2.29 | 0.238 | 1120 |

The modes of S9 at 300 K, with medians weighted by the heat carried as particles
| Median frequency (THz) | Speed (km/s) | Lifetime (ps) | Mean free path (nm) |
| --- | --- | --- | --- |
| 1.2 | 0.80 | 2.4 | 1.7 |

Anharmonicity of S9
| T (K) | Width ÷ frequency, capped at 100%, mean by heat capacity | Heat capacity in overdamped modes | Anharmonic share of the rms force |
| --- | --- | --- | --- |
| 100 | 1.9% | 0.0% | 18% |
| 300 | 4.9% | 0.0% | 26% |
| 600 | 8.9% | 0.0% | 35% |

The potential's forces over r²SCAN+rVV10's, in a shaken cell of S9
| Part | Ratio | Rms miss |
| --- | --- | --- |
| Harmonic | 0.97 | 6% |
| Anharmonic | 0.95 | 6% |

Limits and warnings
The bar is the mean's alone, and covers the mesh and the range of the third-order constants, and the potential's difference from DFT. It doesn't cover the harmonic supercell's size, four-phonon scattering, the shift of frequencies with temperature or defects, which may matter more.
This is the lattice's part alone. If it is a metal, as in the DFT that relaxed it, the electrons carry heat too and scatter the phonons, and both are left out.
For these phonons DFT's structure of S9 was relaxed afresh in PET-MAD, which changed it by −1.2% in volume and up to 0.59 Å in an atom's place. The phonons are those of the result, which can differ from the search's structure too.
No separate long-range electric term is added to the phonons, so the splitting of longitudinal from transverse optical modes is missing at Γ and rough near it.
The values are for a perfect crystal, and assume that the phase survives at each temperature.

Potential
The potential here is PET-MAD (pet-mad-s v1.6.0), an open one that learned r²SCAN and covers these elements. It has no spin–orbit coupling, and no bar covers that. Po is given a mass of 208.98, and the heat and damage of radioactive decay are left out.

Wall time and hardware
The test of anharmonicity, the third-order constants and phono3py's three runs, in PET-MAD, for S9 (60 atoms in the cell): 11,427 s on 60 CPU cores, of which the potential used 20.
Three self-consistent points with forces in r²SCAN+rVV10 (VASP, without symmetry), for S9 (60 atoms in the cell): 75 min on 60 CPU cores.


The terms between branches here have Lorentzian lines, which overstate the pairs of modes that lie far apart in frequency. A rough
  test took the modes as damped oscillators instead, with 16 wave vectors, a small supercell and the widths found before. At 300 K
  it lowers the mean conductivity of S9 by 5%, or 6% in the worst direction. So the values with Lorentzians are probably too high
  by about that much, which their bars don't cover.

The mesh misses the longest sound waves, which its part of the bar doesn't cover. In other structures that left the conductivity
  too low as a rule, most of all when cold.